# A search for the first reaction for F1-1: Hg2Ge3Ru3Pb4F44

Its self-consistent runs, the preliminary ones and those for corrections included. Energies and band edges depend on the cutoff and k-points, and different programs and functionals share no zero
| Program | Functional | Cutoff (eV) | Cell | Å³/atom | k-points | Energy (eV) | Pressure (GPa) | Largest force (eV/Å) |
| --- | --- | --- | --- | --- | --- | --- | --- | --- |
| VASP | r2scan+rvv10 (spin) | 500 | F8Pb2 | 13.350 | 9 | −154.47649 |  | 0.0900 |
| VASP | r2scan+rvv10 | 600 | F8Pb2 | 12.942 | 6 | −154.46395 | −0.072 | 0.0076 |
| VASP | r2scan+rvv10 | 600 | F8Pb2 | 12.942 | 27 | −154.46592 | −0.017 | 0.0076 |
| VASP | r2scan+rvv10 (spin) | 500 | Ge1Hg1F6 | 13.416 | 14 | −97.39725 |  | 0.0577 |
| VASP | r2scan+rvv10 | 600 | Ge1Hg1F6 | 12.885 | 6 | −97.40398 | 0.084 | 0.0040 |
| VASP | r2scan+rvv10 | 600 | Ge1Hg1F6 | 12.885 | 40 | −97.40650 | 0.030 | 0.0044 |
| VASP | r2scan+rvv10 (spin) | 500 | Pb1Ge1F6 | 12.766 | 12 | −107.63016 |  | 0.1399 |
| VASP | r2scan+rvv10 | 600 | Pb1Ge1F6 | 12.295 | 12 | −107.66028 | −0.018 | 0.0141 |
| VASP | r2scan+rvv10 | 600 | Pb1Ge1F6 | 12.295 | 46 | −107.66035 | 0.031 | 0.0150 |
| VASP | r2scan+rvv10 (spin) | 500 | Pb1F4 | 15.492 | 12 | −77.02953 |  | 0.0614 |
| VASP | r2scan+rvv10 | 600 | Pb1F4 | 14.198 | 9 | −77.06772 | −0.017 | 0.0001 |
| VASP | r2scan+rvv10 | 600 | Pb1F4 | 14.158 | 12 | −77.06802 | −0.025 | 0.0005 |
| VASP | r2scan+rvv10 | 600 | Pb1F4 | 14.158 | 40 | −77.06816 | −0.004 | 0.0003 |
| VASP | r2scan+rvv10 (spin) | 500 | Ru2Pb2F14 | 13.456 | 13 | −240.62346 |  | 0.2842 |
| VASP | r2scan+rvv10 (spin) | 600 | Ru2Pb2F14 | 13.193 | 10 | −240.68049 | −0.063 | 0.0098 |
| VASP | r2scan+rvv10 | 500 | Ru2Pb2F14 | 13.193 | 11 | −237.58214 |  | 0.1271 |
| VASP | r2scan+rvv10 (spin) | 500 | Ru2Pb2F14 | 13.193 | 11 | −240.68122 |  | 0.0125 |
| VASP | r2scan+rvv10 (spin) | 500 | Ru2Pb2F14 | 13.193 | 11 | −240.68547 |  | 0.0144 |
| VASP | r2scan+rvv10 (spin) | 500 | Ru4Pb4F28 | 13.193 | 7 | −481.39086 |  | 0.0148 |
| VASP | r2scan+rvv10 (spin) | 500 | Ru2Pb2F14 | 13.193 | 13 | −240.68226 |  | 0.0104 |
| VASP | r2scan+rvv10 (spin) | 600 | Ru2Pb2F14 | 13.193 | 50 | −240.68465 | −0.079 | 0.0079 |
| VASP | r2scan+rvv10 (spin) | 500 | Hg4Ru4F28 | 16.245 | 6 | −439.65017 |  | 0.3915 |
| VASP | r2scan+rvv10 (spin) | 600 | Hg4Ru4F28 | 14.864 | 4 | −440.07416 | −0.052 | 0.0252 |
| VASP | r2scan+rvv10 (spin) | 600 | Hg4Ru4F28 | 14.849 | 4 | −440.07423 | −0.002 | 0.0054 |
| VASP | r2scan+rvv10 | 500 | Hg4Ru4F28 | 14.849 | 6 | −433.88910 |  | 0.1520 |
| VASP | r2scan+rvv10 (spin) | 500 | Hg4Ru4F28 | 14.849 | 6 | −440.11279 |  | 0.0421 |
| VASP | r2scan+rvv10 (spin) | 500 | Hg4Ru4F28 | 14.849 | 6 | −440.12313 |  | 0.0432 |
| VASP | r2scan+rvv10 (spin) | 500 | Hg4Ru4F28 | 14.849 | 6 | −440.11891 |  | 0.0426 |
| VASP | r2scan+rvv10 (spin) | 600 | Hg4Ru4F28 | 14.849 | 17 | −440.08629 | −0.048 | 0.0064 |
| VASP | r2scan+rvv10 (spin) | 500 | Hg4Ru4F28 | 16.245 | 11 | −439.64688 |  | 0.3915 |
| VASP | r2scan+rvv10 (spin) | 500 | Hg4Ru4F28 | 16.245 | 11 | −439.65436 |  | 0.3883 |
| VASP | r2scan+rvv10 (spin) | 500 | Hg4Ru4F28 | 16.245 | 11 | −439.64868 |  | 0.3914 |
| VASP | r2scan+rvv10 (spin) | 600 | Hg4Ru4F28 | 14.860 | 4 | −440.08344 | 0.024 | 0.0123 |
| VASP | r2scan+rvv10 (spin) | 600 | Hg4Ru4F28 | 14.844 | 4 | −440.08415 | −0.024 | 0.0085 |
